# Phonons of SnGeO3 in DFT: Si3SnGeO9

Calculated with VASP (r²SCAN+rVV10) and phonopy.

## The displacements

| Run | Atom | Displacement (Å) | Energy above the undisplaced cell (meV) | Restoring force over displacement (eV/Å²) | Electronic steps |
| --- | --- | --- | --- | --- | --- |
| 1 | O 1 | −0.0144 −0.0028 −0.0136 | 3.06 | 10.331 | 19 |
| 2 | O 1 | −0.0048 −0.0139 0.0136 | 5.40 | 21.370 | 23 |
| 3 | O 1 | −0.0096 0.0111 0.0136 | 4.00 | 13.975 | 16 |
| 4 | Ge 43 | −0.0144 −0.0028 −0.0136 | 6.42 | 26.294 | 18 |
| 5 | Sn 57 | −0.0144 −0.0028 −0.0136 | 3.44 | 10.793 | 18 |
| 6 | O 1 | 0.0144 0.0028 0.0136 | 3.25 | 10.705 | 19 |
| 7 | O 1 | 0.0048 0.0139 −0.0136 | 5.19 | 20.975 | 16 |
| 8 | O 1 | 0.0096 −0.0111 −0.0136 | 3.80 | 13.197 | 22 |
| 9 | Ge 43 | 0.0144 0.0028 0.0136 | 5.93 | 26.387 | 23 |
| 10 | Sn 57 | 0.0144 0.0028 0.0136 | 3.21 | 11.826 | 18 |

## The run that the report quotes

```
DAV:  17    -0.890616217220E+03    0.31895E-03   -0.20871E-04  7664   0.359E-01    0.486E-01
DAV:  18    -0.890615517316E+03    0.69990E-03   -0.11497E-03  8536   0.103E+00    0.238E-01
DAV:  19    -0.890615455241E+03    0.62075E-04   -0.10775E-03 10112   0.478E-01    0.243E-01
DAV:  20    -0.890615524409E+03   -0.69168E-04   -0.76666E-04  9512   0.140E-01    0.264E-01
DAV:  21    -0.890615538007E+03   -0.13598E-04   -0.10115E-04  6512   0.326E-02    0.282E-01
DAV:  22    -0.890615539790E+03   -0.17821E-05   -0.26801E-05  5600   0.245E-02    0.285E-01
DAV:  23    -0.890615540752E+03   -0.96195E-06   -0.55495E-06  4736   0.134E-02
   1 F= -.89061554E+03 E0= -.89061554E+03  d E =-.128338E-28
```

```
  FREE ENERGIE OF THE ION-ELECTRON SYSTEM (eV)
  ---------------------------------------------------
  free  energy   TOTEN  =      -890.61554075 eV

  energy  without entropy=     -890.61554075  energy(sigma->0) =     -890.61554075
 POSITION                                       TOTAL-FORCE (eV/Angst)
 -----------------------------------------------------------------------------------
     -3.36085     -2.97833      2.45328        -0.004067     -0.009258      0.004447
     -5.82694      1.29306      2.45328        -0.022646      0.002704      0.000206
    -10.75911     -1.55453      9.44683        -0.006902     -0.000670     -0.000997
     -8.29303     -0.13074     -4.54027         0.042310     -0.002752      0.018933
     -5.82694     -1.55453      9.44683        -0.002156      0.014606     -0.000319
     -8.29303     -2.97833      2.45328        -0.005431     -0.002627      0.000479
    -10.75911      1.29306      2.45328        -0.003719      0.003385     -0.000036
     -3.36497      0.12836      2.45328         0.071916      0.051892      0.068646
     -8.29714     -2.71923      9.44683        -0.001930      0.007520      0.003293
     -5.83105     -4.14302      2.45328        -0.002683     -0.000622     -0.001042
    -10.76322     -4.14302      2.45328         0.009329     -0.001721      0.008707
     -5.83105      1.55216      9.44683         0.002753      0.005138      0.002922
     -8.29714      0.12836      2.45328        -0.002855     -0.000479     -0.001651
     -5.83105     -1.29543     -4.54027        -0.004522      0.003608      0.000707
     -8.07070     -2.84522     -4.54027         0.011053      0.007788      0.015329
     -5.60461     -4.26901      9.44683         0.058365     -0.026635      0.067788
     -8.07070      0.00238      9.44683         0.000479     -0.002593     -0.000121
     -8.07070     -5.69281      2.45328        -0.005349     -0.003477     -0.000156
    -10.53678     -1.42142      2.45328         0.001870     -0.005441      0.001056
     -5.60461     -1.42142      2.45328        -0.015667     -0.014985     -0.003393
     -8.07070      2.84997      2.45328        -0.006681     -0.002234     -0.004530
     -4.25973     -1.42617      4.54027         0.003999     -0.011885      0.018017
     -6.72582      2.84522      4.54027        -0.003415      0.002821      0.001256
     -6.72582     -5.69756      4.54027        -0.008011      0.001386     -0.000423
     -9.19191      1.42142     -2.45328         0.061261      0.061597      0.085718
     -6.72582     -0.00237     11.53381         0.000312      0.002706      0.002824
     -9.19191     -1.42617      4.54027        -0.004887     -0.003831     -0.001690
     -6.72582     -2.84997     -2.45328        -0.011419      0.010289     -0.000908
     -8.96546     -4.39975     -2.45328         0.000790      0.004640      0.005651
     -4.03329      1.29543      4.54027         0.046102      0.017383      0.023302
     -8.96546     -1.55216     11.53381         0.000562     -0.001327     -0.000598
     -6.49938     -0.12836     -2.45328        -0.019222     -0.000241      0.004406
    -11.43155     -2.97595      4.54027        -0.000382     -0.017261     -0.000485
     -6.49938     -2.97595      4.54027        -0.003432     -0.003735     -0.000398
     -8.96546      1.29543      4.54027        -0.002688     -0.001457      0.001091
     -8.96958     -1.29306     -2.45328         0.067635     -0.035630      0.065114
     -6.50349     -2.71685     11.53381         0.011473      0.003822      0.007871
     -4.03740     -4.14065      4.54027         0.003264     -0.000890      0.001009
     -8.96958     -4.14065      4.54027        -0.007771     -0.006913      0.005411
    -11.43566      0.13074      4.54027         0.000032     -0.000307      0.002092
     -6.50349      0.13074      4.54027        -0.004755     -0.001468      0.003453
     -4.03740     -1.29306     -2.45328        -0.002762      0.002444      0.000810
     -2.45169      1.42657      3.50689        -0.441480     -0.071735     -0.280147
     -7.39826     -1.42380     10.48683        -0.000593     -0.006620      0.002912
     -4.93217     -2.84759      3.49328         0.029160      0.010997     -0.004392
     -9.86434     -2.84759      3.49328        -0.007482     -0.009570     -0.003586
    -12.33043      1.42380      3.49328         0.001906     -0.023548      0.020983
     -7.39826      1.42380      3.49328         0.004028      0.018143     -0.002754
     -7.39826     -7.11898      3.49328         0.031993      0.010381      0.023919
     -2.46609     -4.27139      3.50026        -0.010975      0.017896     -0.037172
     -4.93217      0.00000      3.50026         0.102467      0.066176     -0.042848
     -7.39826      4.27139      3.50026        -0.005392     -0.011789     -0.028784
     -7.39826     -1.42380     -3.49328         0.068262     -0.047751     -0.044608
    -12.33043     -4.27139      3.50026        -0.047393      0.013531     -0.100531
     -7.39826     -4.27139      3.50026         0.024851     -0.016917     -0.001637
     -9.86434      0.00000      3.50026        -0.020148     -0.000243     -0.000860
     -2.46609     -1.42380      1.29337        -0.031378      0.036991      0.023074
     -7.39826     -4.27139      8.28691         0.034355     -0.018906      0.034784
     -9.86434      0.00000      8.28691         0.001233     -0.000305      0.007747
     -9.86434     -5.69518      1.29337         0.000237      0.008351     -0.002929
     -4.93217      0.00000      8.28691        -0.005231     -0.000201      0.007131
     -7.39826     -1.42380      1.29337         0.008307      0.002869      0.016279
     -9.86434      2.84759      1.29337         0.002023     -0.002675      0.008678
     -9.86434     -2.84759     -1.29337        -0.027895     -0.028768      0.001430
     -4.93217      2.84759      5.70018        -0.005849     -0.011684     -0.012154
     -4.93217     -5.69518      5.70018         0.001978     -0.000622      0.000453
     -7.39826      1.42380     -1.29337         0.043447      0.016177      0.024938
    -12.33043     -1.42380      5.70018        -0.003073      0.002047     -0.006395
     -7.39826     -1.42380      5.70018         0.003989      0.003275     -0.005761
     -4.93217     -2.84759     -1.29337         0.008499     -0.000792     -0.001558
 -----------------------------------------------------------------------------------
    total drift:                                0.021371      0.006678     -0.003503
```

## Frequencies at the wave vectors that the supercell holds, in THz

(−0.143, 0.286, −0.286): 1.61 2.56 3.53 3.71 3.91 4.11 4.36 5.21 5.89 6.91 7.43 8.07 9.72 10.15 10.42 10.48 11.19 12.49 14.19 15.10 15.49 15.90 16.48 17.15 17.90 18.14 19.14 21.13 21.58 21.70

Further known sources of error: the electrons' incomplete convergence.
